# A search for the whole electrode reaction for S24: TiMn2Se4O2

Its self-consistent runs, the preliminary ones and those for corrections included. Energies and band edges depend on the cutoff and k-points, and different programs and functionals share no zero
| Program | Functional | Cutoff (eV) | Cell | Å³/atom | k-points | Energy (eV) | Pressure (GPa) | Largest force (eV/Å) |
| --- | --- | --- | --- | --- | --- | --- | --- | --- |
| VASP | r2scan+rvv10 (spin) | 500 | Mn1Se2 | 23.133 | 12 | −46.33498 |  | 0.1024 |
| VASP | r2scan+rvv10 (spin) | 600 | Mn1Se2 | 21.075 | 24 | −46.42053 | 0.019 | 0.0090 |
| VASP | r2scan+rvv10 (spin) | 600 | Mn1Se2 | 21.016 | 24 | −46.42048 | 0.023 | 0.0014 |
| VASP | r2scan+rvv10 (spin) | 500 | Mn2Se4 | 21.016 | 86 | −92.72496 |  | 0.0471 |
| VASP | r2scan+rvv10 (spin) | 500 | Mn1Se2 | 21.016 | 69 | −46.42782 |  | 0.0381 |
| VASP | r2scan+rvv10 (spin) | 500 | Mn1Se2 | 21.016 | 56 | −46.43065 |  | 0.0241 |
| VASP | r2scan+rvv10 (spin) | 500 | Mn2Se4 | 21.016 | 27 | −92.81032 |  | 0.0787 |
| VASP | r2scan+rvv10 (spin) | 500 | Mn1Se2 | 21.016 | 54 | −46.43150 |  | 0.0243 |
| VASP | r2scan+rvv10 (spin) | 500 | Mn2Se4 | 21.016 | 92 | −92.70565 |  | 0.0326 |
| VASP | r2scan+rvv10 (spin) | 600 | Mn1Se2 | 21.016 | 238 | −46.43953 | 0.048 | 0.0214 |
| VASP | r2scan+rvv10 (spin) | 500 | Mn1Se2 | 23.133 | 44 | −46.38756 |  | 0.0525 |
| VASP | r2scan+rvv10 (spin) | 500 | Mn2Se4 | 23.133 | 78 | −92.66646 |  | 0.1412 |
| VASP | r2scan+rvv10 (spin) | 500 | Mn1Se2 | 23.133 | 58 | −46.38562 |  | 0.0495 |
| VASP | r2scan+rvv10 (spin) | 500 | Ti4O8 | 10.222 | 16 | −146.40333 |  | 0.0331 |
| VASP | r2scan+rvv10 | 600 | Ti4O8 | 10.145 | 12 | −146.45188 | 0.024 | 0.0082 |
| VASP | r2scan+rvv10 | 600 | Ti4O8 | 10.145 | 39 | −146.45347 | 0.033 | 0.0082 |
| VASP | r2scan+rvv10 (spin) | 500 | Ti2O4 | 10.403 | 15 | −73.14892 |  | 0.0108 |
| VASP | r2scan+rvv10 | 600 | Ti2O4 | 10.331 | 12 | −73.17050 | 0.100 | 0.0048 |
| VASP | r2scan+rvv10 | 600 | Ti2O4 | 10.331 | 42 | −73.17343 | 0.074 | 0.0068 |
| VASP | r2scan+rvv10 (spin) | 500 | Li2O1 | 7.961 | 16 | −19.90133 |  | 0.0000 |
| VASP | r2scan+rvv10 | 600 | Li2O1 | 7.968 | 10 | −19.90801 | 0.002 | 0.0000 |
| VASP | r2scan+rvv10 | 600 | Li2O1 | 7.968 | 35 | −19.90823 | 0.003 | 0.0000 |
| VASP | r2scan+rvv10 (spin) | 500 | Li2Se1 | 17.959 | 10 | −26.54861 |  | 0.0000 |
| VASP | r2scan+rvv10 | 600 | Li2Se1 | 17.710 | 8 | −26.54874 | −0.004 | 0.0000 |
| VASP | r2scan+rvv10 | 600 | Li2Se1 | 17.710 | 20 | −26.55889 | −0.231 | 0.0000 |
| VASP | r2scan+rvv10 (spin) | 500 | Ti2Mn4 | 14.161 | 8 | −94.08652 |  | 0.0000 |
| VASP | r2scan+rvv10 (spin) | 600 | Ti2Mn4 | 12.976 | 10 | −94.46740 | 0.278 | 0.0000 |
| VASP | r2scan+rvv10 | 500 | Ti2Mn4 | 12.976 | 20 | −93.74062 |  | 0.0000 |
| VASP | r2scan+rvv10 (spin) | 500 | Ti2Mn4 | 12.976 | 20 | −94.39825 |  | 0.0000 |
| VASP | r2scan+rvv10 (spin) | 500 | Ti2Mn4 | 12.976 | 40 | −94.50308 |  | 0.0014 |
| VASP | r2scan+rvv10 (spin) | 500 | Ti4Mn8 | 12.976 | 67 | −188.60339 |  | 0.5471 |
| VASP | r2scan+rvv10 (spin) | 500 | Ti2Mn4 | 12.976 | 22 | −94.40222 |  | 0.0000 |
| VASP | r2scan+rvv10 (spin) | 500 | Ti2Mn4 | 14.808 | 20 | −94.20040 |  | 0.0000 |
| VASP | r2scan+rvv10 (spin) | 500 | Ti2Mn4 | 14.808 | 40 | −94.29991 |  | 0.0006 |
| VASP | r2scan+rvv10 (spin) | 500 | Ti2Mn4 | 14.808 | 20 | −94.20042 |  | 0.0000 |
| VASP | r2scan+rvv10 (spin) | 600 | Ti2Mn4 | 13.384 | 18 | −94.62829 | 0.029 | 0.0000 |
| VASP | r2scan+rvv10 (spin) | 600 | Ti2Mn4 | 13.387 | 18 | −94.62833 | 0.009 | 0.0000 |
| VASP | r2scan+rvv10 (spin) | 600 | Ti2Mn4 | 13.387 | 18 | −94.62843 | 0.007 | 0.0000 |
| VASP | r2scan+rvv10 (spin) | 600 | Ti2Mn4 | 13.384 | 59 | −94.63418 | −0.045 | 0.0000 |
| VASP | r2scan+rvv10 (spin) | 600 | Ti2Mn4 | 13.387 | 59 | −94.63413 | −0.674 | 0.0000 |
